# A search for the voltage window for F1-1: GdHoScSnBr11

Its self-consistent runs, the preliminary ones and those for corrections included. Energies and band edges depend on the cutoff and k-points, and different programs and functionals share no zero
| Program | Functional | Cutoff (eV) | Cell | Å³/atom | k-points | Energy (eV) | Pressure (GPa) | Largest force (eV/Å) |
| --- | --- | --- | --- | --- | --- | --- | --- | --- |
| VASP | r2scan+rvv10 (spin, 4f in the core) | 500 | Ho2Br6 | 38.168 | 10 | −160.58061 |  | 0.0563 |
| VASP | r2scan+rvv10 (4f in the core) | 600 | Ho2Br6 | 33.964 | 7 | −160.69131 | 0.028 | 0.0045 |
| VASP | r2scan+rvv10 (4f in the core) | 600 | Ho2Br6 | 34.064 | 8 | −160.68708 | −0.004 | 0.0008 |
| VASP | r2scan+rvv10 (4f in the core) | 600 | Ho2Br6 | 34.064 | 27 | −160.69196 | 0.004 | 0.0028 |
| VASP | r2scan+rvv10 (spin) | 500 | Sc2Br6 | 32.650 | 5 | −121.11673 |  | 0.0430 |
| VASP | r2scan+rvv10 | 600 | Sc2Br6 | 30.027 | 4 | −121.20577 | −0.030 | 0.0059 |
| VASP | r2scan+rvv10 | 600 | Sc2Br6 | 30.011 | 4 | −121.20612 | 0.006 | 0.0011 |
| VASP | r2scan+rvv10 | 600 | Sc2Br6 | 30.011 | 18 | −121.20634 | 0.012 | 0.0021 |
| VASP | r2scan+rvv10 (spin) | 500 | Sn4Br8 | 33.691 | 8 | −211.73754 |  | 0.0690 |
| VASP | r2scan+rvv10 | 600 | Sn4Br8 | 31.122 | 6 | −211.87918 | 0.029 | 0.0049 |
| VASP | r2scan+rvv10 | 600 | Sn4Br8 | 31.122 | 18 | −211.85455 | 0.065 | 0.0172 |
| VASP | r2scan+rvv10 (spin) | 500 | Br6Gd1Sc1 | 37.373 | 10 | −148.26413 |  | 0.0545 |
| VASP | r2scan+rvv10 (spin) | 600 | Br6Gd1Sc1 | 32.891 | 7 | −148.41869 | −0.034 | 0.0078 |
| VASP | r2scan+rvv10 (spin) | 600 | Br6Gd1Sc1 | 32.801 | 8 | −148.41467 | 0.003 | 0.0025 |
| VASP | r2scan+rvv10 (spin) | 500 | Br12Gd2Sc2 | 32.801 | 6 | −296.78933 |  | 0.0053 |
| VASP | r2scan+rvv10 (spin) | 500 | Br6Gd1Sc1 | 32.801 | 11 | −148.39462 |  | 0.0033 |
| VASP | r2scan+rvv10 (spin) | 500 | Br6Gd1Sc1 | 32.801 | 10 | −148.39558 |  | 0.0033 |
| VASP | r2scan+rvv10 (spin) | 500 | Br12Gd2Sc2 | 32.801 | 8 | −296.78919 |  | 0.0045 |
| VASP | r2scan+rvv10 (spin) | 500 | Br6Gd1Sc1 | 32.801 | 12 | −148.39452 |  | 0.0031 |
| VASP | r2scan+rvv10 (spin) | 600 | Br6Gd1Sc1 | 32.801 | 33 | −148.41973 | −0.009 | 0.0035 |
| VASP | r2scan+rvv10 (spin) | 500 | Br6Gd1Sc1 | 37.373 | 22 | −148.26437 |  | 0.0548 |
| VASP | r2scan+rvv10 (spin) | 500 | Br12Gd2Sc2 | 37.373 | 14 | −296.53026 |  | 0.0527 |
| VASP | r2scan+rvv10 (spin) | 500 | Br6Gd1Sc1 | 37.373 | 24 | −148.26436 |  | 0.0548 |
| VASP | r2scan+rvv10 (spin) | 500 | Li1Br1 | 20.878 | 10 | −20.60768 |  | 0.0000 |
| VASP | r2scan+rvv10 | 600 | Li1Br1 | 20.242 | 8 | −20.60864 | 0.021 | 0.0000 |
| VASP | r2scan+rvv10 | 600 | Li1Br1 | 20.242 | 29 | −20.61835 | −0.082 | 0.0000 |
| VASP | r2scan+rvv10 (spin, 4f in the core) | 500 | Li3Ho1Br6 | 26.492 | 10 | −142.12189 |  | 0.1278 |
| VASP | r2scan+rvv10 (4f in the core) | 600 | Li3Ho1Br6 | 25.556 | 8 | −142.16884 | −0.006 | 0.0109 |
| VASP | r2scan+rvv10 (4f in the core) | 600 | Li3Ho1Br6 | 25.556 | 33 | −142.17597 | −0.000 | 0.0132 |
| VASP | r2scan+rvv10 (spin) | 500 | Li2Gd2Br8 | 27.593 | 5 | −216.70379 |  | 0.0250 |
| VASP | r2scan+rvv10 (spin) | 600 | Li2Gd2Br8 | 27.111 | 5 | −216.75154 | −0.011 | 0.0039 |
| VASP | r2scan+rvv10 (spin) | 500 | Li2Gd2Br8 | 27.111 | 5 | −216.71561 |  | 0.0076 |
| VASP | r2scan+rvv10 (spin) | 500 | Li2Gd2Br8 | 27.111 | 5 | −216.71737 |  | 0.0071 |
| VASP | r2scan+rvv10 (spin) | 500 | Li4Gd4Br16 | 27.111 | 10 | −433.43426 |  | 0.0076 |
| VASP | r2scan+rvv10 (spin) | 500 | Li2Gd2Br8 | 27.111 | 9 | −216.71837 |  | 0.0077 |
| VASP | r2scan+rvv10 (spin) | 600 | Li2Gd2Br8 | 27.111 | 14 | −216.75296 | −0.051 | 0.0049 |
